# Local structure and the atoms' vibrations: SrCoCu3O4, polymorph S134

The nominal charges in SrCoCu3O4 are Sr +2, Co +3, Cu +1 and O -2.

Local structure and the atoms' vibrations of polymorph S134: near contacts, from the learned potential's harmonic phonons
| Pair | Contacts in the primitive cell | Mean length (Å) | Static variance (Å²) | Thermal σ² at 20 K (Å²) | At 300 K | Range of lengths (Å) | Range of σ² at 300 K |
| --- | --- | --- | --- | --- | --- | --- | --- |
| Co–O | 16 | 1.874 | 0.0031 | 0.0025 | 0.0033 | 1.791 to 1.966 | 0.0025 to 0.0040 |
| Cu–O | 24 | 1.836 | 0.0002 | 0.0024 | 0.0029 | 1.817 to 1.866 | 0.0027 to 0.0033 |
| Sr–O from 2.46 Å | 20 | 2.502 | 0.0016 | 0.0044 | 0.0093 | 2.455 to 2.565 | 0.0073 to 0.0132 |
| Sr–O from 2.90 Å | 2 | 2.901 | 0.0000 | 0.0103 | 0.0603 | 2.901 to 2.901 | 0.0603 to 0.0603 |
| Sr–O from 3.25 Å | 2 | 3.251 | 0.0000 | 0.0130 | 0.0907 | 3.251 to 3.251 | 0.0907 to 0.0907 |

The atoms' vibrations in S134, where β is the reduced partition function ratio for a nominal isotope one unit heavier than the element's mean mass
| Element | Kinetic energy at 300 K (meV) | Mean force constant (N/m) | 1000 ln β per mass unit at 300 K | At 600 K |
| --- | --- | --- | --- | --- |
| O | 53.86 | 214 | 34.32 | 9.31 |
| Co | 44.32 | 280 | 3.57 | 0.95 |
| Cu | 42.02 | 178 | 1.94 | 0.52 |
| Sr | 40.31 | 108 | 0.67 | 0.17 |

Limits and warnings
The motion is harmonic, so the peaks are symmetric. These values have no error bar of their own. In a shaken cell the potential's harmonic forces are 1.01 times r²SCAN+rVV10's (with parallel spins, and U = 4.00 eV on Co, from the calculation of U), and σ² goes as the inverse square root of that ratio when cold and as its inverse when hot.
The potential has no spins, so magnetic order, its heat capacity and its coupling to the lattice are left out.
In S134 43% of the rms force at 600 K isn't harmonic, so its values at that temperature and above are rough.
For Sr in S134 43% of the rms force isn't harmonic at 300 K, so that element's motion is rough from there.
No separate long-range electric term is added to the phonons, so the splitting of longitudinal from transverse optical modes is missing at Γ and rough near it.

Wall time and hardware
The phonons, the pair distributions and the neutron spectra together, in the learned potential, for S134 (36 atoms in the cell): 59 s on one H100 and 20 CPU cores, both shared with up to five other calculations.
